# Self-consistent phonons for S53: NiH2BrN

Its self-consistent runs, the preliminary ones and those for corrections included. Energies and band edges depend on the cutoff and k-points, and different programs and functionals share no zero. A gap that is reported also takes in k-points off these meshes
| Program | Functional | Cutoff (eV) | Cell | Å³/atom | k-points | Energy (eV) | Band edges on its mesh (eV) | Pressure (GPa) | Largest force (eV/Å) |
| --- | --- | --- | --- | --- | --- | --- | --- | --- | --- |
| Our DFT code | r2scan+rvv10 (spin) | 500 | Ni8N8H16Br8 | 12.364 | 6 | −72432.09193 | 5.2751 6.3124 | −0.480 | 0.0312 |
| Our DFT code | r2scan+rvv10 (spin) | 500 | Ni8N8H16Br8 | 12.263 | 6 | −72432.11681 | 5.3840 6.3935 | −0.007 | 0.0059 |
| Our DFT code | r2scan+rvv10 (spin) | 500 | Ni8N8H16Br8 | 12.263 | 18 | −72432.11738 | 5.4318 6.3628 | −0.007 | 0.0059 |
| Our DFT code | r2scan+rvv10 (spin) | 500 | Ni8N8H16Br8 | 12.263 | 18 | −72432.11739 | 5.4279 6.3604 | −0.008 | 0.0059 |
| Our DFT code | r2scan+rvv10 (spin) | 500 | Ni8N8H16Br8 | 12.821 | 18 | −72426.90103 | 5.0569 5.7343 | 0.879 | 13.5250 |
| Our DFT code | r2scan+rvv10 (spin) | 500 | Ni8N8H16Br8 | 12.821 | 18 | −72428.24109 | 4.9646 5.7655 | −3.196 | 6.3048 |
| Our DFT code | r2scan+rvv10 (spin) | 500 | Ni8N8H16Br8 | 12.821 | 18 | −72427.37036 | 5.0195 5.7456 | −1.491 | 9.9984 |
| Our DFT code | r2scan+rvv10 (spin) | 500 | Ni8N8H16Br8 | 12.821 | 18 | −72427.95658 | 5.1422 5.7635 | −0.207 | 5.7684 |
| Our DFT code | r2scan+rvv10 (spin) | 500 | Ni8N8H16Br8 | 12.821 | 18 | −72428.34382 | 4.9030 5.7287 | −1.512 | 11.0869 |
| Our DFT code | r2scan+rvv10 (spin) | 500 | Ni8N8H16Br8 | 12.821 | 18 | −72427.18392 | 5.3208 5.7128 | 0.719 | 11.7298 |
| Our DFT code | r2scan+rvv10 (spin) | 500 | Ni8N8H16Br8 | 12.821 | 18 | −72427.31427 | 4.9309 5.7730 | −0.772 | 8.7612 |
| Our DFT code | r2scan+rvv10 (spin) | 500 | Ni8N8H16Br8 | 12.821 | 18 | −72428.54664 | 4.9548 5.7314 | −0.672 | 4.7748 |
| Our DFT code | r2scan+rvv10 (spin) | 500 | Ni8N8H16Br8 | 12.821 | 18 | −72426.35693 | 5.1057 5.8070 | −1.617 | 8.3797 |
| Our DFT code | r2scan+rvv10 (spin) | 500 | Ni8N8H16Br8 | 12.821 | 18 | −72428.03135 | 5.0568 5.7716 | −1.062 | 8.3105 |
